# A search for the whole electrode reaction for S1: Ta3Al5Te12N2

Its self-consistent runs, the preliminary ones and those for corrections included. Energies and band edges depend on the cutoff and k-points, and different programs and functionals share no zero
| Program | Functional | Cutoff (eV) | Cell | Å³/atom | k-points | Energy (eV) | Pressure (GPa) | Largest force (eV/Å) |
| --- | --- | --- | --- | --- | --- | --- | --- | --- |
| VASP | r2scan+rvv10 (spin) | 500 | Al2N2 | 10.408 | 21 | −38.05245 |  | 0.0016 |
| VASP | r2scan+rvv10 | 600 | Al2N2 | 10.348 | 15 | −38.04971 | 0.057 | 0.0006 |
| VASP | r2scan+rvv10 | 600 | Al2N2 | 10.348 | 56 | −38.05494 | 0.065 | 0.0033 |
| VASP | r2scan+rvv10 (spin) | 500 | Al16Te24 | 34.931 | 3 | −733.38029 |  | 0.0715 |
| VASP | r2scan+rvv10 | 600 | Al16Te24 | 33.431 | 3 | −733.45529 | 0.019 | 0.0060 |
| VASP | r2scan+rvv10 | 600 | Al16Te24 | 33.431 | 8 | −733.56705 | 0.002 | 0.0239 |
| VASP | r2scan+rvv10 (spin) | 500 | Ta4Te12 | 29.323 | 6 | −511.01486 |  | 0.3734 |
| VASP | r2scan+rvv10 | 600 | Ta4Te12 | 27.647 | 6 | −511.23868 | −0.017 | 0.0194 |
| VASP | r2scan+rvv10 | 600 | Ta4Te12 | 27.647 | 26 | −511.19658 | 0.136 | 0.0947 |
| VASP | r2scan+rvv10 (spin) | 500 | Ta4Te12 | 27.647 | 20 | −511.16764 |  | 0.1150 |
| VASP | r2scan+rvv10 | 500 | Ta4Te12 | 27.647 | 20 | −511.16764 |  | 0.1148 |
| VASP | r2scan+rvv10 | 600 | Ta4Te12 | 27.647 | 35 | −511.19339 | 0.135 | 0.0945 |
| VASP | r2scan+rvv10 (spin) | 500 | Ta3Te6 | 28.478 | 9 | −307.29369 |  | 0.1103 |
| VASP | r2scan+rvv10 (spin) | 600 | Ta3Te6 | 26.796 | 13 | −307.39054 | 0.010 | 0.0181 |
| VASP | r2scan+rvv10 (spin) | 600 | Ta3Te6 | 26.796 | 13 | −307.39055 | 0.007 | 0.0176 |
| VASP | r2scan+rvv10 (spin) | 500 | Ta3Te6 | 26.796 | 35 | −307.34752 |  | 0.1143 |
| VASP | r2scan+rvv10 | 500 | Ta3Te6 | 26.796 | 35 | −307.34752 |  | 0.1135 |
| VASP | r2scan+rvv10 | 600 | Ta3Te6 | 26.796 | 64 | −307.36762 | 0.099 | 0.1019 |
| VASP | r2scan+rvv10 | 600 | Ta3Te6 | 26.804 | 64 | −307.37714 | −0.033 | 0.0131 |
| VASP | r2scan+rvv10 (spin) | 500 | Li3Al2 | 16.378 | 13 | −26.30710 |  | 0.3037 |
| VASP | r2scan+rvv10 | 600 | Li3Al2 | 16.043 | 16 | −26.46804 | −0.002 | 0.0063 |
| VASP | r2scan+rvv10 | 600 | Li3Al2 | 16.043 | 72 | −26.45003 | 0.024 | 0.0553 |
| VASP | r2scan+rvv10 (spin) | 500 | Li2Te1 | 23.031 | 8 | −36.88849 |  | 0.0000 |
| VASP | r2scan+rvv10 | 600 | Li2Te1 | 22.937 | 8 | −36.89956 | 0.004 | 0.0000 |
| VASP | r2scan+rvv10 | 600 | Li2Te1 | 22.937 | 20 | −36.91311 | −0.192 | 0.0000 |
| VASP | r2scan+rvv10 (spin) | 500 | Al8Ta12N4 | 14.314 | 4 | −715.58230 |  | 0.1394 |
| VASP | r2scan+rvv10 | 600 | Al8Ta12N4 | 14.220 | 4 | −715.66392 | 0.173 | 0.0153 |
| VASP | r2scan+rvv10 (spin) | 500 | Al8Ta12N4 | 14.220 | 10 | −715.68580 |  | 0.0619 |
| VASP | r2scan+rvv10 | 500 | Al8Ta12N4 | 14.220 | 10 | −715.68580 |  | 0.0620 |
| VASP | r2scan+rvv10 | 600 | Al8Ta12N4 | 14.220 | 14 | −715.76386 | 0.064 | 0.0644 |
| VASP | r2scan+rvv10 (spin) | 500 | Al8Ta12 | 16.730 | 4 | −667.81515 |  | 0.1179 |
| VASP | r2scan+rvv10 | 600 | Al8Ta12 | 16.601 | 4 | −667.91050 | 0.034 | 0.0019 |
| VASP | r2scan+rvv10 (spin) | 500 | Al8Ta12 | 16.601 | 10 | −667.82229 |  | 0.0188 |
| VASP | r2scan+rvv10 | 500 | Al8Ta12 | 16.601 | 10 | −667.82229 |  | 0.0197 |
| VASP | r2scan+rvv10 | 600 | Al8Ta12 | 16.601 | 14 | −667.90721 | 0.087 | 0.0253 |
| VASP | r2scan+rvv10 (spin) | 500 | Ta1Al3 | 15.606 | 12 | −72.15780 |  | 0.0000 |
| VASP | r2scan+rvv10 | 600 | Ta1Al3 | 15.542 | 21 | −72.17923 | −0.015 | 0.0000 |
| VASP | r2scan+rvv10 | 600 | Ta1Al3 | 15.542 | 180 | −72.18052 | −0.038 | 0.0000 |
